# A search for the first reaction for S1: HgXe2F6

Its self-consistent runs, the preliminary ones and those for corrections included. Energies and band edges depend on the cutoff and k-points, and different programs and functionals share no zero
| Program | Functional | Cutoff (eV) | Cell | Å³/atom | k-points | Energy (eV) | Pressure (GPa) | Largest force (eV/Å) |
| --- | --- | --- | --- | --- | --- | --- | --- | --- |
| VASP | r2scan+rvv10 (spin) | 500 | Hg4F8 | 13.007 | 12 | −237.03781 |  | 0.0681 |
| VASP | r2scan+rvv10 | 600 | Hg4F8 | 12.721 | 10 | −237.05006 | 0.103 | 0.0064 |
| VASP | r2scan+rvv10 | 600 | Hg4F8 | 12.721 | 36 | −237.05403 | 0.088 | 0.0061 |
| VASP | r2scan+rvv10 (spin) | 500 | Xe1F2 | 21.201 | 12 | −30.94850 |  | 0.0185 |
| VASP | r2scan+rvv10 | 600 | Xe1F2 | 20.193 | 12 | −30.93841 | 0.003 | 0.0066 |
| VASP | r2scan+rvv10 | 600 | Xe1F2 | 20.193 | 40 | −30.93854 | −0.004 | 0.0087 |
| VASP | r2scan+rvv10 (spin) | 500 | Hg1F2 | 14.206 | 10 | −59.24283 |  | 0.0000 |
| VASP | r2scan+rvv10 | 600 | Hg1F2 | 14.057 | 8 | −59.24076 | 0.031 | 0.0000 |
| VASP | r2scan+rvv10 | 600 | Hg1F2 | 14.057 | 29 | −59.24257 | −0.012 | 0.0000 |
| VASP | r2scan+rvv10 (spin) | 500 | Si10O16 | 19.037 | 7 | −242.55733 |  | 0.3786 |
| VASP | r2scan+rvv10 | 600 | Si10O16 | 17.399 | 6 | −242.94292 | −0.151 | 0.3965 |
| VASP | r2scan+rvv10 | 600 | Si10O16 | 17.239 | 7 | −242.96207 | 0.020 | 0.0234 |
| VASP | r2scan+rvv10 | 600 | Si10O16 | 17.239 | 26 | −242.96236 | 0.017 | 0.0232 |
| VASP | r2scan+rvv10 (spin) | 500 | Si12O26 | 24.976 | 4 | −353.94019 |  | 2.5350 |
| VASP | r2scan+rvv10 (spin) | 600 | Si12O26 | 21.033 | 4 | −354.52098 | 0.005 | 0.0270 |
| VASP | r2scan+rvv10 (spin) | 600 | Si12O26 | 21.026 | 4 | −354.52007 | 0.005 | 0.0127 |
| VASP | r2scan+rvv10 | 500 | Si12O26 | 21.026 | 4 | −350.93066 |  | 1.7694 |
| VASP | r2scan+rvv10 (spin) | 500 | Si12O26 | 21.026 | 4 | −354.54720 |  | 0.0131 |
| VASP | r2scan+rvv10 (spin) | 500 | Si12O26 | 21.026 | 4 | −354.54251 |  | 0.0198 |
| VASP | r2scan+rvv10 (spin) | 500 | Si12O26 | 21.026 | 4 | −354.54342 |  | 0.0173 |
| VASP | r2scan+rvv10 (spin) | 500 | Si12O26 | 21.026 | 4 | −354.54458 |  | 0.0148 |
| VASP | r2scan+rvv10 (spin) | 600 | Si12O26 | 21.026 | 13 | −354.52011 | −0.008 | 0.0126 |
| VASP | r2scan+rvv10 (spin) | 500 | Si12O26 | 24.976 | 7 | −353.94163 |  | 2.5230 |
| VASP | r2scan+rvv10 (spin) | 500 | Si12O26 | 24.976 | 7 | −353.94149 |  | 2.5224 |
| VASP | r2scan+rvv10 (spin) | 500 | Si12O26 | 24.976 | 7 | −353.94225 |  | 2.5099 |
| VASP | r2scan+rvv10 (spin) | 500 | Si12O26 | 24.976 | 7 | −353.94192 |  | 2.5092 |
| VASP | r2scan+rvv10 (spin) | 600 | Si12O26 | 21.160 | 4 | −354.51590 | −0.031 | 0.0328 |
| VASP | r2scan+rvv10 (spin) | 600 | Si12O26 | 21.047 | 4 | −354.51470 | 0.031 | 0.0137 |
| VASP | r2scan+rvv10 (spin) | 500 | Si3O6 | 12.652 | 13 | −88.07432 |  | 0.0494 |
| VASP | r2scan+rvv10 | 600 | Si3O6 | 12.206 | 7 | −88.09408 | −0.076 | 0.0245 |
| VASP | r2scan+rvv10 | 600 | Si3O6 | 12.206 | 27 | −88.09413 | −0.070 | 0.0245 |
| VASP | r2scan+rvv10 (spin) | 500 | Si3O6 | 12.651 | 13 | −88.07486 |  | 0.0478 |
| VASP | r2scan+rvv10 | 600 | Si3O6 | 12.202 | 7 | −88.09402 | −0.085 | 0.0251 |
| VASP | r2scan+rvv10 | 600 | Si3O6 | 12.202 | 27 | −88.09407 | −0.088 | 0.0248 |
| VASP | r2scan+rvv10 (spin) | 500 | Si6O12 | 12.727 | 9 | −176.09849 |  | 0.1143 |
| VASP | r2scan+rvv10 | 600 | Si6O12 | 12.127 | 9 | −176.16786 | 0.058 | 0.0093 |
| VASP | r2scan+rvv10 | 600 | Si6O12 | 12.127 | 35 | −176.16779 | 0.035 | 0.0099 |
| VASP | r2scan+rvv10 (spin) | 500 | Si1Hg1F6 | 12.510 | 14 | −96.35674 |  | 0.0318 |
| VASP | r2scan+rvv10 | 600 | Si1Hg1F6 | 12.005 | 10 | −96.35904 | 0.036 | 0.0041 |
| VASP | r2scan+rvv10 | 600 | Si1Hg1F6 | 12.005 | 40 | −96.35921 | −0.021 | 0.0045 |
